# Searches of neighbouring compositions: Na2Li2TiSiF12

DFT here is VASP in r²SCAN+rVV10. “The potential” is a learned interatomic potential.

Na2TiF6, as DFT relaxed it:
P42/mnm; a 4.925, b 4.925, c 9.733, α 90.0, β 90.0, γ 90.0
Na 4e 0.000 0.000 0.336
Ti 2a 0.000 0.000 0.000
F 4f 0.231 0.769 0.500
F 8j 0.684 0.684 0.640
Na has 6 F at 2.21–2.29 Å; Ti has 6 F at 1.87 Å.

The relaxation of Na2TiF6 on the coarser k-mesh, printed by the script:
step   energy/eV  volume/Å³  force/(eV/Å)  pressure/GPa  cycles
   1  -139.61106    241.884        0.0304        -0.811      11
   2  -139.62894    237.079        0.0398         0.096      11
   3  -139.63178    236.109        0.0028         0.114      11

VASP's OSZICAR for Na2TiF6, on the final 5×5×3 k-mesh:
       N       E                     dE             d eps       ncg     rms          rms(c)
DAV:   1    -0.140596095249E+03   -0.14060E+03   -0.28829E+00  3616   0.289E+01    0.536E+00
DAV:   2    -0.139648998610E+03    0.94710E+00   -0.15922E+00  3736   0.202E+01    0.164E+00
DAV:   3    -0.139632971284E+03    0.16027E-01   -0.16895E-01  3612   0.482E+00    0.488E-01
DAV:   4    -0.139632719156E+03    0.25213E-03   -0.37076E-02  4224   0.174E+00    0.200E-01
DAV:   5    -0.139632370028E+03    0.34913E-03   -0.64132E-03  3536   0.956E-01    0.124E-01
DAV:   6    -0.139631788601E+03    0.58143E-03   -0.73263E-04  3536   0.312E-01    0.405E-02
DAV:   7    -0.139631777711E+03    0.10890E-04   -0.20429E-04  3628   0.128E-01    0.132E-02
DAV:   8    -0.139631752381E+03    0.25330E-04   -0.49077E-05  2904   0.679E-02    0.887E-03
DAV:   9    -0.139631721372E+03    0.31010E-04   -0.49025E-06  1500   0.346E-02    0.233E-03
DAV:  10    -0.139631720137E+03    0.12344E-05   -0.23188E-06  1512   0.209E-02
   1 F= -.13963172E+03 E0= -.13963172E+03  d E =-.173201E-27

Li2TiF6, as DFT relaxed it:
P-31m; a 4.826, b 4.826, c 4.410, α 90.0, β 90.0, γ 120.0
Li 2d 0.333 0.667 0.500
Ti 1a 0.000 0.000 0.000
F 6k 0.000 0.317 0.247
Li has 6 F at 1.99 Å; Ti has 6 F at 1.88 Å.

The relaxation of Li2TiF6 on the coarser k-mesh, printed by the script:
step  energy/eV  volume/Å³  force/(eV/Å)  pressure/GPa  cycles
   1  -71.79476     90.322        0.0087        -1.191      11
   2   -71.7988     88.527        0.0162           0.2      11
   3  -71.79914     88.941        0.0027        -0.166      13

VASP's OSZICAR for Li2TiF6, on the final 5×6×6 k-mesh:
       N       E                     dE             d eps       ncg     rms          rms(c)
DAV:   1    -0.723098369971E+02   -0.72310E+02   -0.27742E+00  4072   0.304E+01    0.496E+00
DAV:   2    -0.719363238029E+02    0.37351E+00   -0.15013E+00  4220   0.328E+01    0.258E+00
DAV:   3    -0.718026220654E+02    0.13370E+00   -0.16157E-01  4176   0.893E+00    0.791E-01
DAV:   4    -0.718046107800E+02   -0.19887E-02   -0.62921E-02  4300   0.442E+00    0.570E-01
DAV:   5    -0.717990788394E+02    0.55319E-02   -0.14406E-02  4200   0.267E+00    0.806E-02
DAV:   6    -0.717992382822E+02   -0.15944E-03   -0.85770E-04  4424   0.567E-01    0.540E-02
DAV:   7    -0.717992449349E+02   -0.66527E-05   -0.80174E-05  4104   0.214E-01    0.124E-02
DAV:   8    -0.717992403661E+02    0.45689E-05   -0.15867E-05  4020   0.531E-02    0.570E-03
DAV:   9    -0.717992350290E+02    0.53370E-05   -0.21675E-06  2464   0.351E-02    0.311E-03
DAV:  10    -0.717992407146E+02   -0.56856E-05   -0.68912E-07  1704   0.154E-02    0.815E-04
DAV:  11    -0.717992410447E+02   -0.33011E-06   -0.34970E-07  1624   0.919E-03
   1 F= -.71799241E+02 E0= -.71799241E+02  d E =-.649599E-64

NaF, as DFT relaxed it:
Fm-3m; a 4.555, b 4.555, c 4.555, α 90.0, β 90.0, γ 90.0
Na 4a 0.000 0.000 0.000
F 4b 0.500 0.000 0.000
Na has 6 F at 2.28 Å.

The relaxation of NaF on the coarser k-mesh, printed by the script:
step  energy/eV  volume/Å³  force/(eV/Å)  pressure/GPa  cycles
   1  -12.08135     24.774             0        -2.344       9
   2  -12.08741     24.282             0        -1.386      10
   3   -12.0907     23.555             0         0.285      10
   4  -12.09071     23.632             0         0.084      18

VASP's OSZICAR for NaF, on the final 9×9×9 k-mesh:
       N       E                     dE             d eps       ncg     rms          rms(c)
DAV:   1    -0.120941540477E+02   -0.12094E+02   -0.26534E-01  2976   0.308E+00    0.289E-01
DAV:   2    -0.120916331489E+02    0.25209E-02   -0.72947E-03  2736   0.716E-01    0.126E-01
DAV:   3    -0.120910281375E+02    0.60501E-03   -0.88004E-04  3024   0.324E-01    0.437E-02
DAV:   4    -0.120908404720E+02    0.18767E-03   -0.11270E-04  2720   0.104E-01    0.104E-02
DAV:   5    -0.120907460086E+02    0.94463E-04   -0.17685E-05  2976   0.418E-02    0.284E-03
DAV:   6    -0.120907311544E+02    0.14854E-04   -0.19616E-06  2832   0.106E-02    0.167E-03
DAV:   7    -0.120907279452E+02    0.32092E-05   -0.16624E-07  2832   0.310E-03    0.150E-04
DAV:   8    -0.120907285882E+02   -0.64298E-06   -0.28248E-09  1728   0.507E-04    0.450E-05
DAV:   9    -0.120907285281E+02    0.60046E-07   -0.77669E-10  1440   0.274E-04
   1 F= -.12090729E+02 E0= -.12090729E+02  d E =-.175823E-14

SiF4, as DFT relaxed it:
I-43m; a 5.247, b 5.247, c 5.247, α 90.0, β 90.0, γ 90.0
Si 2a 0.000 0.000 0.000
F 8c 0.672 0.328 0.328
Si has 4 F at 1.56 Å.

The relaxation of SiF4 on the coarser k-mesh, printed by the script:
step  energy/eV  volume/Å³  force/(eV/Å)  pressure/GPa  cycles
   1  -36.78791     87.374        0.0341        -0.899       7
   2  -36.79869     85.638        0.0527        -0.803      14
   3  -36.84374     77.252        0.1177        -0.176      12
   4  -36.85102     69.433        0.1843         1.338      12
   5   -36.8561     72.666        0.0141        -0.035      11
   6   -36.8563     72.225        0.0168        -0.372      13
   7  -36.81718     64.754        0.0407         2.142      13
   8   -36.8552     70.756        0.0136         0.127      12
   9  -36.85576     71.224        0.0043         0.083      13
  10  -36.85652     71.882        0.0011         0.066      11
  11  -36.85588     73.158        0.0057        -0.212      14
  12  -36.85635     72.213        0.0019        -0.063      11

VASP's OSZICAR for SiF4, on the final 6×6×6 k-mesh:
       N       E                     dE             d eps       ncg     rms          rms(c)
DAV:   1    -0.368765479537E+02   -0.36877E+02   -0.44266E-01  1248   0.883E+00    0.182E+00
DAV:   2    -0.368572189487E+02    0.19329E-01   -0.45267E-02  1792   0.256E+00    0.155E+00
DAV:   3    -0.368566452474E+02    0.57370E-03   -0.50085E-03  1600   0.509E-01    0.707E-01
DAV:   4    -0.368566295464E+02    0.15701E-04   -0.74074E-04  1760   0.391E-01    0.843E-02
DAV:   5    -0.368566322056E+02   -0.26592E-05   -0.69290E-05  1568   0.736E-02    0.382E-02
DAV:   6    -0.368566389951E+02   -0.67895E-05   -0.71889E-06  1488   0.246E-02    0.145E-02
DAV:   7    -0.368566393726E+02   -0.37752E-06   -0.60280E-07   992   0.144E-02
   1 F= -.36856639E+02 E0= -.36856639E+02  d E =-.317583E-36

LiSiF5, as DFT relaxed it:
C2/c; a 6.357, b 8.400, c 6.771, α 90.0, β 111.0, γ 90.0
Li 4e 0.500 0.173 0.750
Si 4a 0.000 0.000 0.500
F 8f 0.263 0.064 0.561
F 8f 0.596 0.676 0.100
F 4e 0.500 0.568 0.750
Li has 4 F at 1.83–1.86 Å; Si has 6 F at 1.65–1.79 Å.

The relaxation of LiSiF5 on the coarser k-mesh, printed by the script:
step   energy/eV  volume/Å³  force/(eV/Å)  pressure/GPa  cycles
   1  -100.56192    176.219        0.0414        -0.162      10
   2  -100.56684    172.707        0.0504         0.514      13
   3   -100.5825    171.394        0.0538         0.315      12
   4  -100.59394    169.852        0.0719         0.028      11
   5  -100.60013     168.79        0.0378        -0.052      11
   6   -100.6011    168.806        0.0176        -0.024      12

VASP's OSZICAR for LiSiF5, on the final 5×5×4 k-mesh:
       N       E                     dE             d eps       ncg     rms          rms(c)
DAV:   1    -0.100617890207E+03   -0.10062E+03   -0.21084E+00  5592   0.159E+01    0.260E+00
DAV:   2    -0.100602835361E+03    0.15055E-01   -0.81297E-02  6624   0.312E+00    0.225E+00
DAV:   3    -0.100600759901E+03    0.20755E-02   -0.14883E-02  6720   0.864E-01    0.896E-01
DAV:   4    -0.100601032762E+03   -0.27286E-03   -0.17244E-03  6784   0.534E-01    0.165E-01
DAV:   5    -0.100601197282E+03   -0.16452E-03   -0.14057E-04  6456   0.829E-02    0.453E-02
DAV:   6    -0.100601207834E+03   -0.10552E-04   -0.15903E-05  5520   0.424E-02    0.181E-02
DAV:   7    -0.100601204894E+03    0.29399E-05   -0.40747E-06  3736   0.285E-02
   1 F= -.10060120E+03 E0= -.10060120E+03  d E =-.214633E-26

Na5Ti2F13, as DFT relaxed it:
C2/m; a 11.045, b 5.326, c 8.108, α 90.0, β 96.6, γ 90.0
Na 4i 0.721 0.500 0.156
Na 2b 0.000 0.500 0.000
Na 4i 0.658 0.000 0.429
Ti 4i 0.926 0.000 0.257
F 8j 0.821 0.232 0.357
F 8j 0.866 0.782 0.076
F 8j 0.557 0.733 0.250
F 2c 0.000 0.000 0.500
Na has 6 or 8 F at 2.24–2.50 Å; Ti has 7 F at 1.91–2.04 Å.

The relaxation of Na5Ti2F13 on the coarser k-mesh, printed by the script:
step   energy/eV  volume/Å³  force/(eV/Å)  pressure/GPa  cycles
   1  -151.09254    241.467        0.0689        -0.872      10
   2  -151.10807    236.669        0.0665         0.293      11
   3  -151.11248    236.868        0.0099         0.125      11

VASP's OSZICAR for Na5Ti2F13, on the final 5×4×3 k-mesh:
       N       E                     dE             d eps       ncg     rms          rms(c)
DAV:   1    -0.152295713740E+03   -0.15230E+03   -0.33439E+00 10800   0.320E+01    0.589E+00
DAV:   2    -0.151129091279E+03    0.11666E+01   -0.17441E+00 11224   0.219E+01    0.175E+00
DAV:   3    -0.151114550977E+03    0.14540E-01   -0.21330E-01 11008   0.557E+00    0.523E-01
DAV:   4    -0.151113343822E+03    0.12072E-02   -0.36016E-02 11832   0.156E+00    0.190E-01
DAV:   5    -0.151113020083E+03    0.32374E-03   -0.45912E-03 10128   0.734E-01    0.113E-01
DAV:   6    -0.151112438700E+03    0.58138E-03   -0.60951E-04  9976   0.247E-01    0.313E-02
DAV:   7    -0.151112404139E+03    0.34561E-04   -0.15984E-04 11280   0.109E-01    0.109E-02
DAV:   8    -0.151112351343E+03    0.52796E-04   -0.51828E-06  4720   0.326E-02    0.513E-03
DAV:   9    -0.151112336791E+03    0.14552E-04   -0.25761E-06  4176   0.247E-02    0.220E-03
DAV:  10    -0.151112337552E+03   -0.76145E-06   -0.20736E-06  4216   0.198E-02
   1 F= -.15111234E+03 E0= -.15111234E+03  d E =-.295292E-17

NaTiF5, as DFT relaxed it:
C2/c; a 8.899, b 6.376, c 7.624, α 90.0, β 115.7, γ 90.0
Na 4e 0.000 0.533 0.250
Ti 4a 0.000 0.000 0.500
F 8f 0.274 0.533 0.380
F 8f 0.976 0.284 0.026
F 4e 0.000 0.936 0.250
Na has 7 F at 2.20–2.57 Å; Ti has 6 F at 1.82–1.95 Å.

The relaxation of NaTiF5 on the coarser k-mesh, printed by the script:
step   energy/eV  volume/Å³  force/(eV/Å)  pressure/GPa  cycles
   1  -114.06843    206.215        0.0402        -0.771      11
   2   -114.0878    202.115        0.0551         0.012      10
   3  -114.09428    199.637        0.0163         0.147      10
   4  -114.09768    199.164        0.0321         0.068      11
   5  -114.10725    197.758        0.1741         -0.59      12
   6  -114.11376    196.938         0.138        -0.571      12
   7  -114.09802    193.878        0.2927        -1.217      11
   8  -114.10889    194.506        0.1484          0.63      12
   9  -114.12243    194.846         0.069          0.34      17
  10  -114.12302    194.876        0.0326         -0.01      12
  11  -114.12334    194.902        0.0025         0.079      12

VASP's OSZICAR for NaTiF5, on the final 5×5×4 k-mesh:
       N       E                     dE             d eps       ncg     rms          rms(c)
DAV:   1    -0.114150697090E+03   -0.11415E+03   -0.23282E+00  7220   0.178E+01    0.167E+00
DAV:   2    -0.114131741111E+03    0.18956E-01   -0.30609E-01  9680   0.819E+00    0.751E-01
DAV:   3    -0.114123931170E+03    0.78099E-02   -0.24214E-02  8680   0.229E+00    0.307E-01
DAV:   4    -0.114123439924E+03    0.49125E-03   -0.73841E-03  9440   0.682E-01    0.148E-01
DAV:   5    -0.114123189649E+03    0.25027E-03   -0.25060E-04  9428   0.223E-01    0.627E-02
DAV:   6    -0.114123133047E+03    0.56602E-04   -0.34180E-04  8576   0.190E-01    0.179E-02
DAV:   7    -0.114123133160E+03   -0.11303E-06   -0.86993E-06  4480   0.395E-02
   1 F= -.11412313E+03 E0= -.11412313E+03  d E =-.411972E-14

LiTiF5, as DFT relaxed it:
C2/c; a 8.159, b 6.382, c 7.520, α 90.0, β 118.4, γ 90.0
Li 4e 0.500 0.965 0.250
Ti 4a 0.000 0.000 0.000
F 8f 0.252 0.046 0.140
F 8f 0.537 0.776 0.460
F 4e 0.000 0.922 0.250
Li has 4 F at 1.86–1.89 Å; Ti has 6 F at 1.83–1.94 Å.

The relaxation of LiTiF5 on the coarser k-mesh, printed by the script:
step   energy/eV  volume/Å³  force/(eV/Å)  pressure/GPa  cycles
   1  -115.86588    181.072        0.0414        -0.999      10
   2  -115.88237    177.463        0.0394        -0.708      10
   3  -115.89133    173.759        0.0238          0.04      11
   4  -115.89009    170.214        0.0167          0.33      11
   5  -115.89215    172.161        0.0108          0.08      11

VASP's OSZICAR for LiTiF5, on the final 5×5×4 k-mesh:
       N       E                     dE             d eps       ncg     rms          rms(c)
DAV:   1    -0.117317856752E+03   -0.11732E+03   -0.26025E+00 12352   0.405E+01    0.675E+00
DAV:   2    -0.115923814852E+03    0.13940E+01   -0.24355E+00 12888   0.305E+01    0.218E+00
DAV:   3    -0.115893939771E+03    0.29875E-01   -0.24504E-01 13600   0.686E+00    0.792E-01
DAV:   4    -0.115893499188E+03    0.44058E-03   -0.59871E-02 14160   0.249E+00    0.360E-01
DAV:   5    -0.115891970690E+03    0.15285E-02   -0.10394E-02 13096   0.129E+00    0.239E-01
DAV:   6    -0.115892573243E+03   -0.60255E-03   -0.75024E-04 12136   0.275E-01    0.582E-02
DAV:   7    -0.115892449308E+03    0.12394E-03   -0.24805E-04 13040   0.160E-01    0.165E-02
DAV:   8    -0.115892431925E+03    0.17383E-04   -0.68149E-06  5752   0.410E-02    0.830E-03
DAV:   9    -0.115892447661E+03   -0.15737E-04   -0.47394E-06  5120   0.286E-02    0.104E-03
DAV:  10    -0.115892448179E+03   -0.51776E-06   -0.20444E-06  4896   0.264E-02
   1 F= -.11589245E+03 E0= -.11589245E+03  d E =-.810637E-21

The lowest states of the two searches for Li2SiF6, in the potential:
group    atoms  Å³/atom  meV/atom
P321        27     9.47       0.0
P321        27     9.47       0.0
P21212      18     9.49       2.9
P21212      18     9.49       2.9
P42/mnm     18     9.30       3.1
P42/mnm     18     9.30       3.1
C2          27     9.45      11.6
Pnnm        18     9.98      11.7
Pnnm        18     9.98      11.7
C2/m        27    10.10      15.3
C2/m        27    10.10      15.3
P-31c       18     9.47      18.4

The lowest of them:
P321; a 8.116, b 8.116, c 4.485, α 90.0, β 90.0, γ 120.0
Li 3f 0.631 0.000 0.500
Li 3e 0.297 0.000 0.000
Si 2d 0.333 0.667 0.012
Si 1b 0.000 0.000 0.500
F 6g 0.803 0.906 0.287
F 6g 0.530 0.774 0.798
F 6g 0.418 0.863 0.226
Li has 6 F at 1.92–2.12 Å; Si has 6 F at 1.68 Å.

The lowest states of the two searches for Na2TiF6, in the potential:
group    atoms  Å³/atom  meV/atom
P321        27    13.53       0.0
P321        27    13.54       0.0
P42/mnm     18    13.32       0.2
P42/mnm     18    13.32       0.2
P21212      18    13.57       4.0
P21212      18    13.57       4.0
P321        27    12.82       8.8
P321        27    12.83       8.8
P321        27    13.15      11.8
P321        27    13.15      11.8
C2          27    13.45      11.9
C2          27    13.45      11.9

The lowest of them:
P321; a 9.144, b 9.144, c 5.046, α 90.0, β 90.0, γ 120.0
Na 3e 0.292 0.000 0.000
Na 3f 0.373 0.373 0.500
Ti 2d 0.667 0.333 0.001
Ti 1b 0.000 0.000 0.500
F 6g 0.449 0.591 0.789
F 6g 0.526 0.775 0.209
F 6g 0.084 0.892 0.710
Na has 6 F at 2.20–2.39 Å; Ti has 6 F at 1.86 Å.

The lowest of them:
P321; a 8.806, b 8.806, c 4.983, α 90.0, β 90.0, γ 120.0
Na 3e 0.289 0.289 0.000
Na 3f 0.624 0.624 0.500
Si 2d 0.333 0.667 0.007
Si 1b 0.000 0.000 0.500
F 6g 0.085 0.181 0.307
F 6g 0.226 0.487 0.812
F 6g 0.154 0.597 0.202
Na has 6 F at 2.18–2.39 Å; Si has 6 F at 1.68–1.69 Å.

The lowest states of the two searches for Li2TiF6, in the potential:
group    atoms  Å³/atom  meV/atom
P42/mnm     18    10.38       0.0
P42/mnm     18    10.38       0.0
P-31m        9     9.88       0.8
P-31m        9     9.88       0.8
P321        27    10.09       2.7
P321        27    10.09       2.7
P2          18    10.20      10.0
P2          18    10.20      10.0
P321        27    10.49      12.3
P321        27    10.49      12.3
P21212      18    10.53      12.5
P21212      18    10.53      12.5

The lowest of them:
P42/mnm; a 4.598, b 4.598, c 8.837, α 90.0, β 90.0, γ 90.0
Li 4e 0.500 0.500 0.339
Ti 2b 0.500 0.500 0.000
F 4f 0.713 0.287 0.500
F 8j 0.694 0.306 0.154
Li has 6 F at 1.98–2.06 Å; Ti has 6 F at 1.86–1.87 Å.
